# Self-consistent phonons for S1: Sr2HSN

Its self-consistent runs, the preliminary ones and those for corrections included. Energies and band edges depend on the cutoff and k-points, and different programs and functionals share no zero. A gap that is reported also takes in k-points off these meshes
| Program | Functional | Cutoff (eV) | Cell | Å³/atom | k-points | Energy (eV) | Band edges on its mesh (eV) | Pressure (GPa) | Largest force (eV/Å) |
| --- | --- | --- | --- | --- | --- | --- | --- | --- | --- |
| Our DFT code | r2scan+rvv10 | 500 | Sr8N4H4S4 | 19.262 | 10 | −33681.74903 | 6.2656 9.1511 | −0.194 | 0.0260 |
| Our DFT code | r2scan+rvv10 | 500 | Sr8N4H4S4 | 19.208 | 10 | −33681.75404 | 6.3024 9.1588 | −0.006 | 0.0037 |
| Our DFT code | r2scan+rvv10 | 500 | Sr8N4H4S4 | 19.208 | 27 | −33681.75642 | 6.3021 9.1588 | −0.009 | 0.0038 |
| Our DFT code | r2scan+rvv10 | 500 | Sr8N4H4S4 | 19.208 | 8 | −33681.75706 | 6.2377 9.4229 | −0.010 | 0.0040 |
| Our DFT code | r2scan+rvv10 | 500 | Sr16N8H8S8 | 19.572 | 4 | −67360.47645 | 6.0753 9.2380 | −0.715 | 4.5021 |
| Our DFT code | r2scan+rvv10 | 500 | Sr16N8H8S8 | 19.572 | 4 | −67361.47273 | 6.2043 9.1561 | −0.761 | 3.7405 |
| Our DFT code | r2scan+rvv10 | 500 | Sr16N8H8S8 | 19.572 | 4 | −67361.02880 | 6.1696 9.0780 | −1.193 | 3.8905 |
| Our DFT code | r2scan+rvv10 | 500 | Sr16N8H8S8 | 19.572 | 4 | −67361.34958 | 6.2414 9.1845 | −1.205 | 3.2749 |
| Our DFT code | r2scan+rvv10 | 500 | Sr16N8H8S8 | 19.572 | 4 | −67360.42477 | 6.1368 9.1674 | −0.187 | 12.1299 |
| Our DFT code | r2scan+rvv10 | 500 | Sr16N8H8S8 | 19.572 | 4 | −67361.00110 | 6.1779 9.2044 | −0.442 | 3.6847 |
| Our DFT code | r2scan+rvv10 | 500 | Sr16N8H8S8 | 19.572 | 4 | −67360.10178 | 6.0722 9.2221 | 0.364 | 14.7596 |
| Our DFT code | r2scan+rvv10 | 500 | Sr16N8H8S8 | 19.572 | 4 | −67360.91156 | 6.1815 9.1081 | −0.154 | 4.1291 |
| Our DFT code | r2scan+rvv10 | 500 | Sr16N8H8S8 | 19.572 | 4 | −67360.49476 | 6.1076 9.1289 | −0.660 | 4.6693 |
| Our DFT code | r2scan+rvv10 | 500 | Sr16N8H8S8 | 19.572 | 4 | −67361.28461 | 6.1556 9.1628 | −0.699 | 4.5821 |
| Our DFT code | r2scan+rvv10 | 500 | Sr16N8H8S8 | 19.572 | 4 | −67360.79934 | 6.1468 9.1818 | −0.999 | 3.7691 |
| Our DFT code | r2scan+rvv10 | 500 | Sr16N8H8S8 | 19.572 | 4 | −67361.86369 | 6.1129 9.1912 | −0.663 | 2.6740 |
| Our DFT code | r2scan+rvv10 | 500 | Sr16N8H8S8 | 19.572 | 4 | −67361.00988 | 6.3597 9.0664 | −1.590 | 3.4774 |
| Our DFT code | r2scan+rvv10 | 500 | Sr16N8H8S8 | 19.572 | 4 | −67360.45163 | 6.2702 9.1031 | −0.565 | 5.4633 |
